# Thermal conductivity of the lattice: Cs3ReS3F, polymorph S8

The DFT runs are in VASP (r²SCAN+rVV10).

The nominal charges in Cs3ReS3F are Cs +1, Re +4, S -2 and F -1.

Thermal conductivity of the lattice of polymorph S8, from three-phonon and isotope scattering in the learned potential (phono3py, relaxation times, with the terms between branches)
| T (K) | Mean over directions (W/(m K)) | Share from coherence between branches |
| --- | --- | --- |
| 100 | 0.629 | 13% |
| 200 | 0.402 | 29% |
| 300 | 0.336 | 39% |
| 600 | 0.268 | 57% |
| 900 | 0.243 | 66% |

At 300 K, in W/(m K)
| Mean | Error bar | Along a | Along b | Along c | Mean with 30 nm grains |
| --- | --- | --- | --- | --- | --- |
| 0.34 | ±0.06 | 0.432 | 0.279 | 0.298 | 0.291 |

Sources of the error bar of S8, added in quadrature
| Source | Arithmetic | Change (W/(m K)) |
| --- | --- | --- |
| Mesh, carried on to an endless one | (0.336 − 0.323)/(∛(168/90) − 1) | 0.056 |
| Range of the constants | 0.341 − 0.323 | 0.018 |
| The potential against DFT, in the particle part | 0.203 × (0.98²/0.98^3.5 − 1) | 0.006 |
| The potential against DFT, in the coherence | 0.133 × (1/√0.98 − 1) | 0.001 |

Diffusivity κ/C and effusivity √(κC) of S8, from the mean conductivity and the harmonic heat capacity
| T (K) | κ (W/(m K)) | C (MJ/(m³ K)) | Diffusivity (mm²/s) | Effusivity (W √s/(m² K)) |
| --- | --- | --- | --- | --- |
| 100 | 0.629 | 0.988 | 0.637 | 790 |
| 300 | 0.336 | 1.31 | 0.256 | 660 |
| 600 | 0.268 | 1.38 | 0.194 | 610 |

The modes of S8 at 300 K, with medians weighted by the heat carried as particles
| Median frequency (THz) | Speed (km/s) | Lifetime (ps) | Mean free path (nm) |
| --- | --- | --- | --- |
| 0.7 | 1.06 | 4.8 | 4.9 |

Anharmonicity of S8
| T (K) | Width ÷ frequency, capped at 100%, mean by heat capacity | Heat capacity in overdamped modes | Anharmonic share of the rms force |
| --- | --- | --- | --- |
| 100 | 1.8% | 0.0% | 15% |
| 300 | 5.2% | 0.0% | 24% |
| 600 | 10.1% | 0.0% | 36% |

The potential's forces over r²SCAN+rVV10's, in a shaken cell of S8
| Part | Ratio | Rms miss |
| --- | --- | --- |
| Harmonic | 0.98 | 3% |
| Anharmonic | 0.98 | 4% |

Limits and warnings
The bar is the mean's alone, and covers the mesh and the range of the third-order constants, and the potential's difference from DFT. It doesn't cover the harmonic supercell's size, four-phonon scattering, the shift of frequencies with temperature or defects, which may matter more.
A screw axis or glide plane pairs bands on the zone's faces. Where the mesh has points there, their heat can be counted as coherence, so that share may be too high and the particle part too low. The total is hardly affected, but the figures for grains and free paths rest on the particle part.
For F in S8 46% of the rms force isn't harmonic at 300 K, so that element's motion is rough from there.
No separate long-range electric term is added to the phonons, so the splitting of longitudinal from transverse optical modes is missing at Γ and rough near it.
The values are for a perfect crystal, and assume that the phase survives at each temperature.

Wall time and hardware
The test of anharmonicity, the third-order constants and phono3py's three runs, in the learned potential, for S8 (32 atoms in the cell): 327 s on one H100 and 20 CPU cores, both shared with up to five other calculations.
Three self-consistent points with forces in r²SCAN+rVV10 (VASP, without symmetry), for S8 (32 atoms in the cell): 19 min on 16 CPU cores.




Further known sources of error: the mesh of k-points or wave vectors.